# Tests for magnetic moments: Rb3Sb5Br28

The nominal charges in Rb3Sb5Br28 are Rb +1, Sb +5 and Br -1.

Our DFT code, spin-polarised r²SCAN, polymorph S8, seeded moments: parallel (some lines and columns)
Crystal: 36 atoms, lattice volume = 1250.622 Å³
Starting moments: Σ|m| = 36 μB on 36 of 36 sites
SCF iter   1: F=-120529.315166 eV  dr2=3.65e1  M=5.418 μB ∫|m|=6.841 μB
SCF iter   2: F=-120546.908548 eV  dr2=1.59e1  M=1.630 μB ∫|m|=3.218 μB
SCF iter  10: F=-120556.133027 eV  dr2=4.27e-3  M=0.000 μB ∫|m|=0.095 μB
SCF iter  19: F=-120556.134545 eV  dr2=1.69e-9  M=0.000 μB ∫|m|=0.000 μB
SCF converged after 19 iterations
Magnetization: 0.0000 μB (149.0000 up, 149.0000 down)
Absolute magnetization: 0.0001 μB (∫|ρ↑−ρ↓|, with the PAW one-centre terms)
E sigma→0 (E₀):  -120556.134545 eV

Our DFT code, spin-polarised r²SCAN, polymorph S8, seeded moments: opposed 1 (some lines and columns)
Crystal: 36 atoms, lattice volume = 1250.622 Å³
Starting moments: Σ|m| = 36 μB on 36 of 36 sites
SCF iter   1: F=-120541.005104 eV  dr2=2.51e1  M=-0.255 μB ∫|m|=5.306 μB
SCF iter   2: F=-120550.769302 eV  dr2=1.16e1  M=-0.000 μB ∫|m|=3.497 μB
SCF iter  10: F=-120556.132822 eV  dr2=2.51e-5  M=0.000 μB ∫|m|=0.233 μB
SCF iter  19: F=-120556.134545 eV  dr2=1.46e-11  M=0.000 μB ∫|m|=0.000 μB
SCF converged after 19 iterations
Magnetization: 0.0000 μB (149.0000 up, 149.0000 down)
Absolute magnetization: 0.0001 μB (∫|ρ↑−ρ↓|, with the PAW one-centre terms)
E sigma→0 (E₀):  -120556.134545 eV

Our DFT code, spin-polarised r²SCAN, polymorph S8, seeded moments: opposed 2 (some lines and columns)
Crystal: 36 atoms, lattice volume = 1250.622 Å³
Starting moments: Σ|m| = 36 μB on 36 of 36 sites
SCF iter   1: F=-120540.603121 eV  dr2=2.55e1  M=0.176 μB ∫|m|=5.428 μB
SCF iter   2: F=-120551.154950 eV  dr2=1.09e1  M=0.000 μB ∫|m|=3.380 μB
SCF iter  10: F=-120556.132794 eV  dr2=1.83e-5  M=0.000 μB ∫|m|=0.236 μB
SCF iter  19: F=-120556.134545 eV  dr2=1.45e-11  M=0.000 μB ∫|m|=0.000 μB
SCF converged after 19 iterations
Magnetization: 0.0000 μB (149.0000 up, 149.0000 down)
Absolute magnetization: 0.0001 μB (∫|ρ↑−ρ↓|, with the PAW one-centre terms)
E sigma→0 (E₀):  -120556.134545 eV

Our DFT code, spin-polarised r²SCAN, polymorph S2, seeded moments: parallel (some lines and columns)
Crystal: 36 atoms, lattice volume = 1256.692 Å³
Starting moments: Σ|m| = 36 μB on 36 of 36 sites
SCF iter   1: F=-120524.390010 eV  dr2=4.33e1  M=4.882 μB ∫|m|=6.440 μB
SCF iter   2: F=-120542.612439 eV  dr2=2.06e1  M=2.549 μB ∫|m|=3.964 μB
SCF iter  10: F=-120556.259260 eV  dr2=3.78e-3  M=0.000 μB ∫|m|=0.095 μB
SCF iter  19: F=-120556.260638 eV  dr2=2.23e-9  M=0.000 μB ∫|m|=0.000 μB
SCF converged after 19 iterations
Magnetization: 0.0000 μB (149.0000 up, 149.0000 down)
Absolute magnetization: 0.0001 μB (∫|ρ↑−ρ↓|, with the PAW one-centre terms)
E sigma→0 (E₀):  -120556.260638 eV

Our DFT code, spin-polarised r²SCAN, polymorph S2, seeded moments: opposed 1 (some lines and columns)
Crystal: 36 atoms, lattice volume = 1256.692 Å³
Starting moments: Σ|m| = 36 μB on 36 of 36 sites
SCF iter   1: F=-120530.027107 eV  dr2=3.73e1  M=0.190 μB ∫|m|=6.062 μB
SCF iter   2: F=-120548.468416 eV  dr2=1.47e1  M=-0.004 μB ∫|m|=3.649 μB
SCF iter  10: F=-120556.259160 eV  dr2=3.64e-5  M=0.000 μB ∫|m|=0.216 μB
SCF iter  19: F=-120556.260638 eV  dr2=1.78e-11  M=0.000 μB ∫|m|=0.000 μB
SCF converged after 19 iterations
Magnetization: 0.0000 μB (149.0000 up, 149.0000 down)
Absolute magnetization: 0.0001 μB (∫|ρ↑−ρ↓|, with the PAW one-centre terms)
E sigma→0 (E₀):  -120556.260638 eV

Our DFT code, spin-polarised r²SCAN, polymorph S2, seeded moments: opposed 2 (some lines and columns)
Crystal: 36 atoms, lattice volume = 1256.692 Å³
Starting moments: Σ|m| = 36 μB on 36 of 36 sites
SCF iter   1: F=-120534.057327 eV  dr2=3.33e1  M=2.024 μB ∫|m|=5.337 μB
SCF iter   2: F=-120552.958090 eV  dr2=8.34e0  M=0.000 μB ∫|m|=3.405 μB
SCF iter  10: F=-120556.258567 eV  dr2=1.24e-5  M=0.000 μB ∫|m|=0.257 μB
SCF iter  19: F=-120556.260638 eV  dr2=1.92e-11  M=0.000 μB ∫|m|=0.000 μB
SCF converged after 19 iterations
Magnetization: 0.0000 μB (149.0000 up, 149.0000 down)
Absolute magnetization: 0.0001 μB (∫|ρ↑−ρ↓|, with the PAW one-centre terms)
E sigma→0 (E₀):  -120556.260638 eV

Our DFT code, spin-polarised r²SCAN, polymorph S22, seeded moments: parallel (some lines and columns)
Crystal: 36 atoms, lattice volume = 1238.371 Å³
Starting moments: Σ|m| = 36 μB on 36 of 36 sites
SCF iter   1: F=-120535.221241 eV  dr2=3.07e1  M=3.917 μB ∫|m|=5.564 μB
SCF iter   2: F=-120546.951610 eV  dr2=1.56e1  M=1.659 μB ∫|m|=3.192 μB
SCF iter  10: F=-120556.094180 eV  dr2=2.60e-3  M=0.000 μB ∫|m|=0.093 μB
SCF iter  18: F=-120556.094955 eV  dr2=4.74e-9  M=0.000 μB ∫|m|=0.000 μB
SCF converged after 18 iterations
Magnetization: 0.0000 μB (149.0000 up, 149.0000 down)
Absolute magnetization: 0.0001 μB (∫|ρ↑−ρ↓|, with the PAW one-centre terms)
E sigma→0 (E₀):  -120556.094955 eV

Our DFT code, spin-polarised r²SCAN, polymorph S22, seeded moments: opposed 1 (some lines and columns)
Crystal: 36 atoms, lattice volume = 1238.371 Å³
Starting moments: Σ|m| = 36 μB on 36 of 36 sites
SCF iter   1: F=-120544.066317 eV  dr2=2.18e1  M=-0.055 μB ∫|m|=4.845 μB
SCF iter   2: F=-120550.030638 eV  dr2=1.25e1  M=-0.000 μB ∫|m|=3.524 μB
SCF iter  10: F=-120556.093347 eV  dr2=2.46e-5  M=0.000 μB ∫|m|=0.226 μB
SCF iter  19: F=-120556.094955 eV  dr2=1.53e-11  M=0.000 μB ∫|m|=0.000 μB
SCF converged after 19 iterations
Magnetization: 0.0000 μB (149.0000 up, 149.0000 down)
Absolute magnetization: 0.0001 μB (∫|ρ↑−ρ↓|, with the PAW one-centre terms)
E sigma→0 (E₀):  -120556.094955 eV

Our DFT code, spin-polarised r²SCAN, polymorph S22, seeded moments: opposed 2 (some lines and columns)
Crystal: 36 atoms, lattice volume = 1238.371 Å³
Starting moments: Σ|m| = 36 μB on 36 of 36 sites
SCF iter   1: F=-120540.651830 eV  dr2=2.54e1  M=-1.827 μB ∫|m|=5.111 μB
SCF iter   2: F=-120551.085709 eV  dr2=1.09e1  M=-0.000 μB ∫|m|=3.186 μB
SCF iter  10: F=-120556.093703 eV  dr2=2.18e-5  M=0.000 μB ∫|m|=0.202 μB
SCF iter  19: F=-120556.094955 eV  dr2=9.44e-12  M=0.000 μB ∫|m|=0.000 μB
SCF converged after 19 iterations
Magnetization: 0.0000 μB (149.0000 up, 149.0000 down)
Absolute magnetization: 0.0001 μB (∫|ρ↑−ρ↓|, with the PAW one-centre terms)
E sigma→0 (E₀):  -120556.094955 eV

Our DFT code, spin-polarised r²SCAN, polymorph S3, seeded moments: parallel (some lines and columns)
Crystal: 36 atoms, lattice volume = 1235.112 Å³
Starting moments: Σ|m| = 36 μB on 36 of 36 sites
SCF iter   1: F=-120525.222552 eV  dr2=4.19e1  M=5.339 μB ∫|m|=6.852 μB
SCF iter   2: F=-120545.256477 eV  dr2=1.80e1  M=1.758 μB ∫|m|=3.331 μB
SCF iter  10: F=-120556.177234 eV  dr2=5.13e-3  M=0.000 μB ∫|m|=0.089 μB
SCF iter  18: F=-120556.178268 eV  dr2=8.74e-9  M=0.000 μB ∫|m|=0.000 μB
SCF converged after 18 iterations
Magnetization: 0.0000 μB (149.0000 up, 149.0000 down)
Absolute magnetization: 0.0001 μB (∫|ρ↑−ρ↓|, with the PAW one-centre terms)
E sigma→0 (E₀):  -120556.178268 eV

Our DFT code, spin-polarised r²SCAN, polymorph S3, seeded moments: opposed 1 (some lines and columns)
Crystal: 36 atoms, lattice volume = 1235.112 Å³
Starting moments: Σ|m| = 36 μB on 36 of 36 sites
SCF iter   1: F=-120538.848962 eV  dr2=2.80e1  M=0.556 μB ∫|m|=4.860 μB
SCF iter   2: F=-120552.570596 eV  dr2=8.50e0  M=0.000 μB ∫|m|=3.553 μB
SCF iter  10: F=-120556.176253 eV  dr2=1.50e-5  M=0.000 μB ∫|m|=0.258 μB
SCF iter  19: F=-120556.178268 eV  dr2=6.02e-12  M=0.000 μB ∫|m|=0.000 μB
SCF converged after 19 iterations
Magnetization: 0.0000 μB (149.0000 up, 149.0000 down)
Absolute magnetization: 0.0001 μB (∫|ρ↑−ρ↓|, with the PAW one-centre terms)
E sigma→0 (E₀):  -120556.178268 eV

Our DFT code, spin-polarised r²SCAN, polymorph S3, seeded moments: opposed 2 (some lines and columns)
Crystal: 36 atoms, lattice volume = 1235.112 Å³
Starting moments: Σ|m| = 36 μB on 36 of 36 sites
SCF iter   1: F=-120535.106167 eV  dr2=3.19e1  M=-1.168 μB ∫|m|=5.356 μB
SCF iter   2: F=-120548.675935 eV  dr2=1.43e1  M=-0.002 μB ∫|m|=3.474 μB
SCF iter  10: F=-120556.176710 eV  dr2=2.39e-5  M=0.000 μB ∫|m|=0.220 μB
SCF iter  19: F=-120556.178268 eV  dr2=1.49e-11  M=0.000 μB ∫|m|=0.000 μB
SCF converged after 19 iterations
Magnetization: 0.0000 μB (149.0000 up, 149.0000 down)
Absolute magnetization: 0.0001 μB (∫|ρ↑−ρ↓|, with the PAW one-centre terms)
E sigma→0 (E₀):  -120556.178268 eV

Our DFT code, spin-polarised r²SCAN, polymorph S4, seeded moments: parallel (some lines and columns)
Crystal: 36 atoms, lattice volume = 1247.210 Å³
Starting moments: Σ|m| = 36 μB on 36 of 36 sites
SCF iter   1: F=-120531.792923 eV  dr2=3.53e1  M=4.043 μB ∫|m|=5.748 μB
SCF iter   2: F=-120553.110827 eV  dr2=8.52e0  M=0.000 μB ∫|m|=2.007 μB
SCF iter  10: F=-120556.249697 eV  dr2=1.23e-5  M=0.000 μB ∫|m|=0.098 μB
SCF iter  18: F=-120556.249956 eV  dr2=6.95e-11  M=0.000 μB ∫|m|=0.000 μB
SCF converged after 18 iterations
Magnetization: 0.0000 μB (149.0000 up, 149.0000 down)
Absolute magnetization: 0.0001 μB (∫|ρ↑−ρ↓|, with the PAW one-centre terms)
E sigma→0 (E₀):  -120556.249956 eV

Our DFT code, spin-polarised r²SCAN, polymorph S4, seeded moments: opposed 1 (some lines and columns)
Crystal: 36 atoms, lattice volume = 1247.210 Å³
Starting moments: Σ|m| = 36 μB on 36 of 36 sites
SCF iter   1: F=-120538.319543 eV  dr2=2.83e1  M=-1.039 μB ∫|m|=5.162 μB
SCF iter   2: F=-120549.079348 eV  dr2=1.41e1  M=-0.000 μB ∫|m|=3.672 μB
SCF iter  10: F=-120556.247884 eV  dr2=7.34e-5  M=0.000 μB ∫|m|=0.262 μB
SCF iter  19: F=-120556.249956 eV  dr2=2.45e-11  M=0.000 μB ∫|m|=0.000 μB
SCF converged after 19 iterations
Magnetization: 0.0000 μB (149.0000 up, 149.0000 down)
Absolute magnetization: 0.0001 μB (∫|ρ↑−ρ↓|, with the PAW one-centre terms)
E sigma→0 (E₀):  -120556.249956 eV

Our DFT code, spin-polarised r²SCAN, polymorph S4, seeded moments: opposed 2 (some lines and columns)
Crystal: 36 atoms, lattice volume = 1247.210 Å³
Starting moments: Σ|m| = 36 μB on 36 of 36 sites
SCF iter   1: F=-120534.321367 eV  dr2=3.25e1  M=1.571 μB ∫|m|=5.364 μB
SCF iter   2: F=-120548.596182 eV  dr2=1.46e1  M=0.016 μB ∫|m|=3.425 μB
SCF iter  10: F=-120556.248485 eV  dr2=1.65e-4  M=0.000 μB ∫|m|=0.216 μB
SCF iter  19: F=-120556.249956 eV  dr2=4.72e-11  M=0.000 μB ∫|m|=0.000 μB
SCF converged after 19 iterations
Magnetization: 0.0000 μB (149.0000 up, 149.0000 down)
Absolute magnetization: 0.0001 μB (∫|ρ↑−ρ↓|, with the PAW one-centre terms)
E sigma→0 (E₀):  -120556.249956 eV

Our DFT code, spin-polarised r²SCAN, polymorph S5, seeded moments: parallel (some lines and columns)
Crystal: 36 atoms, lattice volume = 1264.216 Å³
Starting moments: Σ|m| = 36 μB on 36 of 36 sites
SCF iter   1: F=-120522.049678 eV  dr2=4.58e1  M=5.973 μB ∫|m|=7.377 μB
SCF iter   2: F=-120553.160027 eV  dr2=8.78e0  M=0.000 μB ∫|m|=2.060 μB
SCF iter   9: F=-120556.283415 eV  dr2=9.54e-5  M=0.000 μB ∫|m|=0.128 μB
SCF iter  17: F=-120556.283874 eV  dr2=2.19e-10  M=0.000 μB ∫|m|=0.000 μB
SCF converged after 17 iterations
Magnetization: 0.0000 μB (149.0000 up, 149.0000 down)
Absolute magnetization: 0.0001 μB (∫|ρ↑−ρ↓|, with the PAW one-centre terms)
E sigma→0 (E₀):  -120556.283874 eV

Our DFT code, spin-polarised r²SCAN, polymorph S5, seeded moments: opposed 1 (some lines and columns)
Crystal: 36 atoms, lattice volume = 1264.216 Å³
Starting moments: Σ|m| = 36 μB on 36 of 36 sites
SCF iter   1: F=-120529.055103 eV  dr2=3.85e1  M=0.934 μB ∫|m|=6.251 μB
SCF iter   2: F=-120548.420502 eV  dr2=1.49e1  M=-0.411 μB ∫|m|=3.650 μB
SCF iter  11: F=-120556.283581 eV  dr2=8.71e-4  M=0.000 μB ∫|m|=0.109 μB
SCF iter  20: F=-120556.283874 eV  dr2=3.97e-10  M=0.000 μB ∫|m|=0.000 μB
SCF converged after 20 iterations
Magnetization: 0.0000 μB (149.0000 up, 149.0000 down)
Absolute magnetization: 0.0001 μB (∫|ρ↑−ρ↓|, with the PAW one-centre terms)
E sigma→0 (E₀):  -120556.283874 eV

Our DFT code, spin-polarised r²SCAN, polymorph S5, seeded moments: opposed 2 (some lines and columns)
Crystal: 36 atoms, lattice volume = 1264.216 Å³
Starting moments: Σ|m| = 36 μB on 36 of 36 sites
SCF iter   1: F=-120523.666837 eV  dr2=4.41e1  M=0.009 μB ∫|m|=6.514 μB
SCF iter   2: F=-120548.801577 eV  dr2=1.43e1  M=-0.235 μB ∫|m|=3.475 μB
SCF iter  10: F=-120556.282575 eV  dr2=4.40e-5  M=0.000 μB ∫|m|=0.205 μB
SCF iter  19: F=-120556.283874 eV  dr2=1.11e-11  M=0.000 μB ∫|m|=0.000 μB
SCF converged after 19 iterations
Magnetization: 0.0000 μB (149.0000 up, 149.0000 down)
Absolute magnetization: 0.0001 μB (∫|ρ↑−ρ↓|, with the PAW one-centre terms)
E sigma→0 (E₀):  -120556.283874 eV

Our DFT code, spin-polarised r²SCAN, polymorph S6, seeded moments: parallel (some lines and columns)
Crystal: 36 atoms, lattice volume = 1241.449 Å³
Starting moments: Σ|m| = 36 μB on 36 of 36 sites
SCF iter   1: F=-120531.214856 eV  dr2=3.60e1  M=4.163 μB ∫|m|=5.827 μB
SCF iter   2: F=-120553.141571 eV  dr2=8.48e0  M=0.000 μB ∫|m|=2.012 μB
SCF iter  10: F=-120556.236623 eV  dr2=9.61e-6  M=0.000 μB ∫|m|=0.099 μB
SCF iter  18: F=-120556.236882 eV  dr2=4.30e-11  M=0.000 μB ∫|m|=0.000 μB
SCF converged after 18 iterations
Magnetization: 0.0000 μB (149.0000 up, 149.0000 down)
Absolute magnetization: 0.0001 μB (∫|ρ↑−ρ↓|, with the PAW one-centre terms)
E sigma→0 (E₀):  -120556.236882 eV

Our DFT code, spin-polarised r²SCAN, polymorph S6, seeded moments: opposed 1 (some lines and columns)
Crystal: 36 atoms, lattice volume = 1241.449 Å³
Starting moments: Σ|m| = 36 μB on 36 of 36 sites
SCF iter   1: F=-120539.014181 eV  dr2=2.76e1  M=-0.548 μB ∫|m|=5.253 μB
SCF iter   2: F=-120548.784323 eV  dr2=1.44e1  M=-0.000 μB ∫|m|=3.746 μB
SCF iter  10: F=-120556.234701 eV  dr2=5.58e-5  M=0.000 μB ∫|m|=0.268 μB
SCF iter  19: F=-120556.236882 eV  dr2=1.93e-11  M=0.000 μB ∫|m|=0.000 μB
SCF converged after 19 iterations
Magnetization: 0.0000 μB (149.0000 up, 149.0000 down)
Absolute magnetization: 0.0001 μB (∫|ρ↑−ρ↓|, with the PAW one-centre terms)
E sigma→0 (E₀):  -120556.236882 eV

Our DFT code, spin-polarised r²SCAN, polymorph S6, seeded moments: opposed 2 (some lines and columns)
Crystal: 36 atoms, lattice volume = 1241.449 Å³
Starting moments: Σ|m| = 36 μB on 36 of 36 sites
SCF iter   1: F=-120534.370446 eV  dr2=3.26e1  M=-0.643 μB ∫|m|=5.884 μB
SCF iter   2: F=-120552.610232 eV  dr2=8.76e0  M=0.000 μB ∫|m|=3.213 μB
SCF iter  10: F=-120556.235369 eV  dr2=1.42e-5  M=0.000 μB ∫|m|=0.218 μB
SCF iter  19: F=-120556.236882 eV  dr2=7.89e-12  M=0.000 μB ∫|m|=0.000 μB
SCF converged after 19 iterations
Magnetization: 0.0000 μB (149.0000 up, 149.0000 down)
Absolute magnetization: 0.0001 μB (∫|ρ↑−ρ↓|, with the PAW one-centre terms)
E sigma→0 (E₀):  -120556.236882 eV

Our DFT code, spin-polarised r²SCAN, polymorph S7, seeded moments: parallel (some lines and columns)
Crystal: 36 atoms, lattice volume = 1261.660 Å³
Starting moments: Σ|m| = 36 μB on 36 of 36 sites
SCF iter   1: F=-120521.681432 eV  dr2=4.60e1  M=5.290 μB ∫|m|=6.781 μB
SCF iter   2: F=-120543.253858 eV  dr2=2.02e1  M=2.118 μB ∫|m|=3.607 μB
SCF iter  10: F=-120556.249823 eV  dr2=1.03e-4  M=0.000 μB ∫|m|=0.103 μB
SCF iter  18: F=-120556.250148 eV  dr2=2.76e-10  M=0.000 μB ∫|m|=0.000 μB
SCF converged after 18 iterations
Magnetization: 0.0000 μB (149.0000 up, 149.0000 down)
Absolute magnetization: 0.0001 μB (∫|ρ↑−ρ↓|, with the PAW one-centre terms)
E sigma→0 (E₀):  -120556.250148 eV

Our DFT code, spin-polarised r²SCAN, polymorph S7, seeded moments: opposed 1 (some lines and columns)
Crystal: 36 atoms, lattice volume = 1261.660 Å³
Starting moments: Σ|m| = 36 μB on 36 of 36 sites
SCF iter   1: F=-120527.657029 eV  dr2=3.97e1  M=0.604 μB ∫|m|=4.972 μB
SCF iter   2: F=-120547.082021 eV  dr2=1.68e1  M=0.030 μB ∫|m|=3.532 μB
SCF iter  10: F=-120556.248314 eV  dr2=2.69e-4  M=0.000 μB ∫|m|=0.230 μB
SCF iter  19: F=-120556.250148 eV  dr2=8.54e-11  M=0.000 μB ∫|m|=0.000 μB
SCF converged after 19 iterations
Magnetization: 0.0000 μB (149.0000 up, 149.0000 down)
Absolute magnetization: 0.0001 μB (∫|ρ↑−ρ↓|, with the PAW one-centre terms)
E sigma→0 (E₀):  -120556.250148 eV

Our DFT code, spin-polarised r²SCAN, polymorph S7, seeded moments: opposed 2 (some lines and columns)
Crystal: 36 atoms, lattice volume = 1261.660 Å³
Starting moments: Σ|m| = 36 μB on 36 of 36 sites
SCF iter   1: F=-120528.579197 eV  dr2=3.88e1  M=0.120 μB ∫|m|=5.111 μB
SCF iter   2: F=-120547.197379 eV  dr2=1.65e1  M=-0.001 μB ∫|m|=3.672 μB
SCF iter  10: F=-120556.248262 eV  dr2=1.79e-4  M=0.000 μB ∫|m|=0.240 μB
SCF iter  19: F=-120556.250148 eV  dr2=5.85e-11  M=0.000 μB ∫|m|=0.000 μB
SCF converged after 19 iterations
Magnetization: 0.0000 μB (149.0000 up, 149.0000 down)
Absolute magnetization: 0.0001 μB (∫|ρ↑−ρ↓|, with the PAW one-centre terms)
E sigma→0 (E₀):  -120556.250148 eV

Our DFT code, spin-polarised r²SCAN, polymorph S748, seeded moments: parallel (some lines and columns)
Crystal: 36 atoms, lattice volume = 1272.993 Å³
Starting moments: Σ|m| = 36 μB on 36 of 36 sites
SCF iter   1: F=-120543.613883 eV  dr2=2.21e1  M=2.000 μB ∫|m|=4.235 μB
SCF iter   2: F=-120552.686988 eV  dr2=8.04e0  M=0.000 μB ∫|m|=2.004 μB
SCF iter  10: F=-120555.633387 eV  dr2=1.53e-5  M=0.000 μB ∫|m|=0.103 μB
SCF iter  18: F=-120555.633667 eV  dr2=5.01e-11  M=0.000 μB ∫|m|=0.000 μB
SCF converged after 18 iterations
Magnetization: 0.0000 μB (149.0000 up, 149.0000 down)
Absolute magnetization: 0.0001 μB (∫|ρ↑−ρ↓|, with the PAW one-centre terms)
E sigma→0 (E₀):  -120555.633667 eV

Our DFT code, spin-polarised r²SCAN, polymorph S748, seeded moments: opposed 1 (some lines and columns)
Crystal: 36 atoms, lattice volume = 1272.993 Å³
Starting moments: Σ|m| = 36 μB on 36 of 36 sites
SCF iter   1: F=-120548.547147 eV  dr2=1.68e1  M=-0.000 μB ∫|m|=4.422 μB
SCF iter   2: F=-120552.382188 eV  dr2=7.93e0  M=0.000 μB ∫|m|=3.570 μB
SCF iter  10: F=-120555.633244 eV  dr2=3.39e-5  M=0.000 μB ∫|m|=0.106 μB
SCF iter  19: F=-120555.633667 eV  dr2=4.58e-11  M=0.000 μB ∫|m|=0.000 μB
SCF converged after 19 iterations
Magnetization: 0.0000 μB (149.0000 up, 149.0000 down)
Absolute magnetization: 0.0001 μB (∫|ρ↑−ρ↓|, with the PAW one-centre terms)
E sigma→0 (E₀):  -120555.633667 eV

Our DFT code, spin-polarised r²SCAN, polymorph S748, seeded moments: opposed 2 (some lines and columns)
Crystal: 36 atoms, lattice volume = 1272.993 Å³
Starting moments: Σ|m| = 36 μB on 36 of 36 sites
SCF iter   1: F=-120546.317497 eV  dr2=1.89e1  M=-0.952 μB ∫|m|=4.330 μB
SCF iter   2: F=-120550.845125 eV  dr2=1.12e1  M=-0.000 μB ∫|m|=3.069 μB
SCF iter  10: F=-120555.632399 eV  dr2=5.07e-5  M=0.000 μB ∫|m|=0.192 μB
SCF iter  19: F=-120555.633667 eV  dr2=4.16e-11  M=0.000 μB ∫|m|=0.000 μB
SCF converged after 19 iterations
Magnetization: 0.0000 μB (149.0000 up, 149.0000 down)
Absolute magnetization: 0.0001 μB (∫|ρ↑−ρ↓|, with the PAW one-centre terms)
E sigma→0 (E₀):  -120555.633667 eV
